# Thermoelectric transport: Li4Fe2SnBr14, polymorph S271

The nominal charges in Li4Fe2SnBr14 are Li +1, Fe +3, Sn +4 and Br -1.

Seebeck coefficient from the bands alone at 300 K, by net doping, for S271 with a gap of 2.29 eV, in μV/K (VASP, r²SCAN+U without spin–orbit coupling; BoltzTraP2; ± is the largest change with a tenth of the k-points left out)
| State | Carriers | 10¹⁸ per cm³ | 10¹⁹ | 10²⁰ | 10¹⁹, with the rate following the density of states |
| --- | --- | --- | --- | --- | --- |
| S271 | holes (too heavy for band transport) | +683 | +485 ± 1 | +287 | +465 |

Flat bands
The electrons of S271 have a mass over 30, so a band's Seebeck coefficient doesn't apply to them.

Spins
U − J is 2.2 eV on Fe d, as fixed by matching HSE06's moment in this compound. The moments were started opposed, as in the lowest of the calculated orders that fit this cell, and the cell ended with 0.0 μB. That state is kept at every temperature.

No power factor or zT
Neither is given for holes and electrons, since their scattering wasn't calculated.
